# A search under pressure: BeXe5Cl12

DFT here is VASP in r²SCAN+rVV10.

P1 at 5 GPa, as DFT relaxed it:
P1; a 4.789, b 5.633, c 34.416, α 90.0, β 91.7, γ 90.0
Be 0.263 0.287 0.652
Be 0.263 0.787 0.652
Xe 0.268 0.536 0.012
Xe 0.326 0.032 0.280
Xe 0.254 0.037 0.927
Xe 0.737 0.037 0.843
Xe 0.494 0.040 0.548
Xe 0.768 0.036 0.012
Xe 0.826 0.541 0.280
Xe 0.755 0.537 0.928
Xe 0.243 0.537 0.844
Xe 0.983 0.534 0.548
Cl 0.923 0.007 0.480
Cl 0.027 0.037 0.622
Cl 0.275 0.037 0.775
Cl 0.613 0.986 0.388
Cl 0.540 0.536 0.173
Cl 0.893 0.076 0.349
Cl 0.203 0.084 0.441
Cl 0.719 0.536 0.078
Cl 0.955 0.037 0.737
Cl 0.027 0.536 0.119
Cl 0.748 0.037 0.214
Cl 0.488 0.537 0.622
Cl 0.416 0.569 0.480
Cl 0.041 0.537 0.681
Cl 0.800 0.537 0.777
Cl 0.110 0.589 0.387
Cl 0.039 0.036 0.173
Cl 0.393 0.498 0.349
Cl 0.701 0.491 0.441
Cl 0.219 0.036 0.078
Cl 0.488 0.537 0.737
Cl 0.527 0.036 0.119
Cl 0.248 0.535 0.214
Cl 0.497 0.037 0.680
Be has 4 Cl at 2.04–2.05 Å; Xe has 0 to 7 Cl at 3.08–5.19 Å; Cl–Cl contacts of 1.99–2.00 Å.

VASP's OSZICAR for P1 at 5 GPa, and the stress from its OUTCAR, to which the script adds a correction for the finite basis (the Pulay stress):
       N       E                     dE             d eps       ncg     rms          rms(c)
DAV:   1    -0.389736621300E+03   -0.38974E+03   -0.68748E+00  3904   0.837E+00    0.383E+00
DAV:   2    -0.389729385688E+03    0.72356E-02   -0.29123E-01  4472   0.137E+00    0.240E+00
DAV:   3    -0.389716845835E+03    0.12540E-01   -0.58031E-02  4464   0.825E-01    0.728E-01
DAV:   4    -0.389721334458E+03   -0.44886E-02   -0.45204E-02  4456   0.446E-01    0.320E-01
DAV:   5    -0.389720424473E+03    0.90998E-03   -0.20676E-03  4368   0.116E-01    0.226E-01
DAV:   6    -0.389720091180E+03    0.33329E-03   -0.13469E-03  4320   0.752E-02    0.692E-02
DAV:   7    -0.389720042718E+03    0.48461E-04   -0.31058E-04  4584   0.431E-02    0.436E-02
DAV:   8    -0.389720042057E+03    0.66142E-06   -0.63408E-05  4056   0.195E-02
   1 F= -.38972004E+03 E0= -.38972004E+03  d E =-.358742E-13
  in kB      50.15551    49.62927    50.17298     0.01818     0.00092     0.15214
  external pressure =       49.99 kB  Pullay stress =        0.00 kB

P2 at 5 GPa, as DFT relaxed it:
P1; a 4.898, b 5.728, c 33.620, α 85.7, β 87.3, γ 89.9
Be 0.191 0.590 0.355
Be 0.689 0.595 0.355
Xe 0.248 0.513 0.992
Xe 0.330 0.130 0.723
Xe 0.223 0.977 0.077
Xe 0.699 0.941 0.162
Xe 0.703 0.702 0.556
Xe 0.746 0.013 0.993
Xe 0.838 0.630 0.724
Xe 0.724 0.477 0.077
Xe 0.201 0.440 0.162
Xe 0.918 0.242 0.451
Cl 0.930 0.774 0.389
Cl 0.153 0.729 0.494
Cl 0.234 0.903 0.229
Cl 0.605 0.177 0.616
Cl 0.544 0.584 0.831
Cl 0.903 0.160 0.655
Cl 0.170 0.203 0.557
Cl 0.711 0.542 0.926
Cl 0.915 0.912 0.268
Cl 0.026 0.560 0.885
Cl 0.747 0.101 0.790
Cl 0.434 0.360 0.383
Cl 0.463 0.760 0.452
Cl 0.951 0.403 0.323
Cl 0.740 0.418 0.228
Cl 0.130 0.676 0.618
Cl 0.034 0.084 0.830
Cl 0.425 0.659 0.658
Cl 0.466 0.221 0.514
Cl 0.206 0.042 0.926
Cl 0.422 0.376 0.268
Cl 0.519 0.060 0.885
Cl 0.256 0.601 0.791
Cl 0.447 0.830 0.327
Be has 4 Cl at 1.99–2.01 Å; Xe has 2 to 8 Cl at 2.96–5.10 Å; Cl–Cl contacts of 1.99–2.01 Å.

VASP's OSZICAR for P2 at 5 GPa, and the stress from its OUTCAR, to which the script adds a correction for the finite basis (the Pulay stress):
       N       E                     dE             d eps       ncg     rms          rms(c)
DAV:   1    -0.390101930406E+03   -0.39010E+03   -0.69147E+00  3880   0.830E+00    0.389E+00
DAV:   2    -0.390092895335E+03    0.90351E-02   -0.24500E-01  4464   0.126E+00    0.237E+00
DAV:   3    -0.390083564407E+03    0.93309E-02   -0.60864E-02  4520   0.737E-01    0.663E-01
DAV:   4    -0.390086689623E+03   -0.31252E-02   -0.28761E-02  4424   0.378E-01    0.285E-01
DAV:   5    -0.390086145827E+03    0.54380E-03   -0.11584E-03  4456   0.904E-02    0.201E-01
DAV:   6    -0.390085895903E+03    0.24992E-03   -0.10397E-03  4264   0.718E-02    0.547E-02
DAV:   7    -0.390085894420E+03    0.14835E-05   -0.23196E-04  4584   0.371E-02    0.390E-02
DAV:   8    -0.390085894570E+03   -0.15025E-06   -0.32471E-05  3680   0.148E-02
   1 F= -.39008589E+03 E0= -.39008589E+03  d E =-.135785E-12
  in kB      49.89402    49.71768    49.84969     0.00221     0.00490    -0.07116
  external pressure =       49.82 kB  Pullay stress =        0.00 kB

P3 at 5 GPa, as DFT relaxed it:
P1; a 3.593, b 7.644, c 34.759, α 86.7, β 89.3, γ 76.4
Be 0.981 0.411 0.783
Be 0.832 0.744 0.802
Xe 0.938 0.043 0.071
Xe 0.827 0.873 0.247
Xe 0.911 0.935 0.422
Xe 0.840 0.789 0.592
Xe 0.298 0.697 0.912
Xe 0.372 0.524 0.073
Xe 0.344 0.381 0.245
Xe 0.425 0.441 0.420
Xe 0.343 0.282 0.600
Xe 0.627 0.140 0.877
Cl 0.127 0.373 0.997
Cl 0.047 0.084 0.313
Cl 0.053 0.110 0.181
Cl 0.205 0.286 0.143
Cl 0.205 0.230 0.354
Cl 0.047 0.939 0.665
Cl 0.049 0.037 0.527
Cl 0.205 0.205 0.486
Cl 0.228 0.001 0.716
Cl 0.721 0.990 0.976
Cl 0.923 0.515 0.835
Cl 0.895 0.640 0.750
Cl 0.609 0.775 0.005
Cl 0.550 0.580 0.314
Cl 0.540 0.629 0.177
Cl 0.694 0.798 0.136
Cl 0.701 0.735 0.353
Cl 0.484 0.585 0.671
Cl 0.560 0.514 0.530
Cl 0.708 0.689 0.490
Cl 0.817 0.346 0.688
Cl 0.946 0.304 0.947
Cl 0.260 0.884 0.809
Cl 0.547 0.268 0.776
Be has 4 Cl at 1.99–2.12 Å; Xe has 4 to 10 Cl at 3.03–4.02 Å; Cl–Cl contacts of 2.00–2.01 Å.

VASP's OSZICAR for P3 at 5 GPa, and the stress from its OUTCAR, to which the script adds a correction for the finite basis (the Pulay stress):
       N       E                     dE             d eps       ncg     rms          rms(c)
DAV:   1    -0.389794926542E+03   -0.38979E+03   -0.69437E+00  3888   0.831E+00    0.386E+00
DAV:   2    -0.389784398995E+03    0.10528E-01   -0.20478E-01  4544   0.112E+00    0.231E+00
DAV:   3    -0.389779304304E+03    0.50947E-02   -0.64426E-02  4312   0.628E-01    0.533E-01
DAV:   4    -0.389780752497E+03   -0.14482E-02   -0.12297E-02  4456   0.264E-01    0.227E-01
DAV:   5    -0.389780422884E+03    0.32961E-03   -0.63577E-04  4520   0.701E-02    0.154E-01
DAV:   6    -0.389780351680E+03    0.71203E-04   -0.83300E-04  4368   0.671E-02    0.237E-02
DAV:   7    -0.389780370138E+03   -0.18458E-04   -0.13973E-04  4320   0.272E-02    0.261E-02
DAV:   8    -0.389780370774E+03   -0.63569E-06   -0.70823E-06  2496   0.679E-03
   1 F= -.38978037E+03 E0= -.38978037E+03  d E =-.850910E-11
  in kB      48.59331    49.37917    49.77004     0.02936     0.04482    -0.06204
  external pressure =       49.25 kB  Pullay stress =        0.00 kB

S2 at 5 GPa, as DFT relaxed it:
P1; a 4.929, b 12.027, c 16.412, α 98.7, β 92.9, γ 98.0
Be 0.671 0.517 0.511
Be 0.169 0.517 0.513
Xe 0.971 0.853 0.614
Xe 0.897 0.082 0.138
Xe 0.481 0.065 0.738
Xe 0.831 0.179 0.411
Xe 0.968 0.394 0.118
Xe 0.432 0.468 0.746
Xe 0.464 0.575 0.280
Xe 0.365 0.969 0.271
Xe 0.923 0.962 0.881
Xe 0.353 0.856 0.028
Cl 0.378 0.387 0.522
Cl 0.895 0.478 0.415
Cl 0.947 0.555 0.608
Cl 0.460 0.647 0.501
Cl 0.556 0.974 0.529
Cl 0.253 0.047 0.484
Cl 0.415 0.444 0.973
Cl 0.538 0.581 0.059
Cl 0.621 0.191 0.954
Cl 0.831 0.335 0.817
Cl 0.072 0.696 0.194
Cl 0.517 0.755 0.716
Cl 0.777 0.686 0.901
Cl 0.791 0.784 0.150
Cl 0.122 0.254 0.860
Cl 0.336 0.170 0.035
Cl 0.209 0.733 0.791
Cl 0.028 0.577 0.930
Cl 0.069 0.764 0.403
Cl 0.783 0.847 0.360
Cl 0.069 0.191 0.652
Cl 0.770 0.272 0.614
Cl 0.570 0.300 0.234
Cl 0.270 0.276 0.311
Be has 4 Cl at 1.99–2.01 Å; Xe has 4 to 9 Cl at 2.98–3.78 Å; Cl–Cl contacts of 2.00–2.01 Å.

VASP's OSZICAR for S2 at 5 GPa, and the stress from its OUTCAR, to which the script adds a correction for the finite basis (the Pulay stress):
       N       E                     dE             d eps       ncg     rms          rms(c)
DAV:   1    -0.390050858135E+03   -0.39005E+03   -0.69037E+00  4216   0.827E+00    0.389E+00
DAV:   2    -0.390040201565E+03    0.10657E-01   -0.20896E-01  4976   0.114E+00    0.234E+00
DAV:   3    -0.390035247232E+03    0.49543E-02   -0.62430E-02  4872   0.663E-01    0.579E-01
DAV:   4    -0.390036889121E+03   -0.16419E-02   -0.14509E-02  4800   0.297E-01    0.228E-01
DAV:   5    -0.390036547128E+03    0.34199E-03   -0.91952E-04  4920   0.866E-02    0.157E-01
DAV:   6    -0.390036454873E+03    0.92255E-04   -0.77369E-04  4824   0.708E-02    0.319E-02
DAV:   7    -0.390036468942E+03   -0.14069E-04   -0.17135E-04  4712   0.322E-02    0.285E-02
DAV:   8    -0.390036467364E+03    0.15786E-05   -0.15742E-05  3040   0.114E-02
   1 F= -.39003647E+03 E0= -.39003647E+03  d E =-.945303E-14
  in kB      50.06736    50.43571    49.82589     0.09524     0.06331    -0.12754
  external pressure =       50.11 kB  Pullay stress =        0.00 kB

Xe at 5 GPa, as DFT relaxed it:
P63/mmc; a 3.840, b 3.840, c 6.273, α 90.0, β 90.0, γ 120.0
Xe 2d 0.333 0.667 0.750
Xe has 12 neighbours at 3.84 Å.

VASP's OSZICAR for Xe at 5 GPa, and the stress from its OUTCAR, to which the script adds a correction for the finite basis (the Pulay stress):
       N       E                     dE             d eps       ncg     rms          rms(c)
DAV:   1    -0.464928151868E+02   -0.46493E+02   -0.40876E-01  3696   0.211E+00    0.617E-01
DAV:   2    -0.464923346123E+02    0.48057E-03   -0.66247E-03  5328   0.263E-01    0.400E-01
DAV:   3    -0.464923952057E+02   -0.60593E-04   -0.21576E-03  4096   0.129E-01    0.326E-02
DAV:   4    -0.464923833837E+02    0.11822E-04   -0.11567E-04  5280   0.284E-02    0.265E-02
DAV:   5    -0.464923906720E+02   -0.72883E-05   -0.74568E-06  4528   0.105E-02    0.187E-03
DAV:   6    -0.464923903321E+02    0.33992E-06   -0.84302E-08  4336   0.101E-03
   1 F= -.46492390E+02 E0= -.46492390E+02  d E =-.128850E-14
  in kB      49.85744    49.85744    49.84544     0.00000     0.00000     0.00000
  external pressure =       49.85 kB  Pullay stress =        0.00 kB

Cl at 5 GPa, as DFT relaxed it:
Cmce; a 5.689, b 3.745, c 7.799, α 90.0, β 90.0, γ 90.0
Cl 8f 0.500 0.637 0.611
Cl–Cl contacts of 2.01 Å.

VASP's OSZICAR for Cl at 5 GPa, and the stress from its OUTCAR, to which the script adds a correction for the finite basis (the Pulay stress):
       N       E                     dE             d eps       ncg     rms          rms(c)
DAV:   1    -0.234923694436E+02   -0.23492E+02   -0.73199E-01  6216   0.597E+00    0.145E+00
DAV:   2    -0.234908096920E+02    0.15598E-02   -0.14686E-02  8056   0.682E-01    0.874E-01
DAV:   3    -0.234909983737E+02   -0.18868E-03   -0.30370E-03  7208   0.312E-01    0.725E-02
DAV:   4    -0.234910137481E+02   -0.15374E-04   -0.27930E-04  7948   0.856E-02    0.339E-02
DAV:   5    -0.234910112410E+02    0.25072E-05   -0.24102E-05  7504   0.243E-02    0.230E-02
DAV:   6    -0.234910144693E+02   -0.32283E-05   -0.32866E-06  7168   0.127E-02    0.749E-03
DAV:   7    -0.234910151275E+02   -0.65828E-06   -0.64328E-07  4112   0.408E-03
   1 F= -.23491015E+02 E0= -.23491015E+02  d E =-.388763E-15
  in kB      49.71061    49.57950    49.78548     0.00000     0.00000     0.00000
  external pressure =       49.69 kB  Pullay stress =        0.00 kB

BeCl2 at 5 GPa, as DFT relaxed it:
I41/acd (origin choice 1); a 9.507, b 9.507, c 18.345, α 90.0, β 90.0, γ 90.0
Be 32g 0.125 0.613 0.188
Cl 16e 0.233 0.250 0.375
Cl 16d 0.500 0.000 0.377
Cl 32g 0.245 0.010 0.499
Be has 4 Cl at 2.00–2.01 Å.

VASP's OSZICAR for BeCl2 at 5 GPa, and the stress from its OUTCAR, to which the script adds a correction for the finite basis (the Pulay stress):
       N       E                     dE             d eps       ncg     rms          rms(c)
DAV:   1    -0.332376105197E+03   -0.33238E+03   -0.84837E+00  2384   0.864E+00    0.496E+00
DAV:   2    -0.332372552715E+03    0.35525E-02   -0.13052E-01  2816   0.913E-01    0.266E+00
DAV:   3    -0.332369180898E+03    0.33718E-02   -0.40564E-02  2616   0.487E-01    0.658E-01
DAV:   4    -0.332370450262E+03   -0.12694E-02   -0.34928E-03  2848   0.150E-01    0.130E-01
DAV:   5    -0.332370329080E+03    0.12118E-03   -0.47544E-04  2736   0.466E-02    0.571E-02
DAV:   6    -0.332370339697E+03   -0.10617E-04   -0.88063E-05  2704   0.198E-02
   1 F= -.33237034E+03 E0= -.33237034E+03  d E =-.352857E-19
  in kB      49.81907    49.81907    50.22401     0.00000     0.00000    -0.00000
  external pressure =       49.95 kB  Pullay stress =        0.00 kB
